# More states and competing phases in DFT: Na5Zn3CuSi3Se3Cl18

DFT here is VASP in r²SCAN+rVV10.

SiCl4, as DFT relaxed it:
C2/c; a 11.209, b 5.286, c 10.397, α 90.0, β 117.5, γ 90.0
Si 4e 0.000 0.725 0.250
Cl 8f 0.882 0.944 0.303
Cl 8f 0.883 0.495 0.579
Si has 4 Cl at 2.02 Å.

The relaxation of SiCl4 on the coarser k-mesh, printed by the script:
step  energy/eV  volume/Å³  force/(eV/Å)  pressure/GPa  cycles
   1  -77.90845    344.427        0.0188        -0.556       8
   2  -77.93538    337.584        0.0196        -0.538       9
   3  -78.00098    321.209        0.0409        -0.461      10
   4  -78.05788    306.319         0.069        -0.319      10
   5  -78.10686    290.804        0.0832        -0.097       9
   6  -78.13405     273.08        0.0755         0.259      10
   7  -78.13462    273.052        0.0202         0.097      10
   8  -78.13466    273.439        0.0263        -0.014      11
   9  -78.13489    273.161        0.0028         0.073      10

VASP's OSZICAR for SiCl4, on the final 5×4×3 k-mesh:
       N       E                     dE             d eps       ncg     rms          rms(c)
DAV:   1    -0.781464519822E+02   -0.78146E+02   -0.17201E+00  3026   0.783E+00    0.345E+00
DAV:   2    -0.781355117238E+02    0.10940E-01   -0.47013E-02  3372   0.991E-01    0.231E+00
DAV:   3    -0.781351796598E+02    0.33206E-03   -0.21766E-02  3401   0.594E-01    0.138E-01
DAV:   4    -0.781348880619E+02    0.29160E-03   -0.15540E-03  3540   0.199E-01    0.882E-02
DAV:   5    -0.781348881741E+02   -0.11216E-06   -0.23129E-04  3598   0.621E-02    0.533E-02
DAV:   6    -0.781348991376E+02   -0.10964E-04   -0.33751E-05  3540   0.268E-02    0.187E-02
DAV:   7    -0.781349007563E+02   -0.16186E-05   -0.47519E-06  2629   0.126E-02
   1 F= -.78134901E+02 E0= -.78134901E+02  d E =-.110779E-16

Cu7Se4, as DFT relaxed it:
Pnma; a 8.181, b 8.324, c 10.978, α 90.0, β 90.0, γ 90.0
Cu 4c 0.503 0.750 0.168
Cu 4c 0.432 0.750 0.822
Cu 4c 0.508 0.750 0.420
Cu 8d 0.284 0.098 0.170
Cu 8d 0.351 0.013 0.461
Se 4c 0.207 0.250 0.512
Se 8d 0.013 0.998 0.222
Se 4c 0.722 0.750 0.018
Cu has 3 or 4 Se at 2.37–2.58 Å.

The relaxation of Cu7Se4 on the coarser k-mesh, printed by the script:
step   energy/eV  volume/Å³  force/(eV/Å)  pressure/GPa  cycles
   1  -527.40963    766.229        0.1458        -1.576      11
   2  -527.52111    751.002        0.1544        -0.286      15
   3  -527.56981    744.162        0.0574         0.333      15
   4  -527.57431     747.51        0.0561        -0.043      14
   5  -527.58378    748.945        0.0275        -0.197      14
   6  -527.58571    747.653        0.0089        -0.026      17

VASP's OSZICAR for Cu7Se4, on the final 4×4×3 k-mesh:
       N       E                     dE             d eps       ncg     rms          rms(c)
DAV:   1    -0.528761047746E+03   -0.52876E+03   -0.13753E+01 10112   0.167E+01    0.141E+01
DAV:   2    -0.527996160074E+03    0.76489E+00   -0.14646E+01  9328   0.296E+01    0.807E+00
DAV:   3    -0.527661274557E+03    0.33489E+00   -0.21035E+00  9904   0.144E+01    0.269E+00
DAV:   4    -0.527658902731E+03    0.23718E-02   -0.23653E-01 12088   0.476E+00    0.103E+00
DAV:   5    -0.527661677430E+03   -0.27747E-02   -0.71994E-02 13896   0.142E+00    0.506E-01
DAV:   6    -0.527661879274E+03   -0.20184E-03   -0.22616E-02 10656   0.164E+00    0.305E-01
DAV:   7    -0.527662070811E+03   -0.19154E-03   -0.36980E-03 11280   0.529E-01    0.177E-01
DAV:   8    -0.527662182433E+03   -0.11162E-03   -0.16597E-03 12424   0.278E-01    0.103E-01
DAV:   9    -0.527662184298E+03   -0.18653E-05   -0.72847E-04 14648   0.113E-01    0.615E-02
DAV:  10    -0.527662184307E+03   -0.86220E-08   -0.46940E-05  7408   0.448E-02
   1 F= -.52766218E+03 E0= -.52763173E+03  d E =-.609112E-01

Cu2Se, as DFT relaxed it:
P43212; a 4.260, b 4.260, c 10.618, α 90.0, β 90.0, γ 90.0
Cu 8b 0.109 0.568 0.332
Se 4a 0.400 0.600 0.750
Cu has 3 Se at 2.37–2.45 Å.

The relaxation of Cu2Se on the coarser k-mesh, printed by the script:
step   energy/eV  volume/Å³  force/(eV/Å)  pressure/GPa  cycles
   1  -142.00438    198.554        0.0597        -2.056      10
   2  -142.04656    194.604        0.0707        -0.478      15
   3   -142.0761    192.606        0.0346        -0.065      14
   4  -142.07827    192.146        0.0066         0.126      13
   5  -142.07946    192.494        0.0038         0.078      20
   6  -142.07932     192.94        0.0036         -0.17      18
   7  -142.07916    192.684        0.0004        -0.121      18

VASP's OSZICAR for Cu2Se, on the final 6×6×2 k-mesh:
       N       E                     dE             d eps       ncg     rms          rms(c)
DAV:   1    -0.143573569569E+03   -0.14357E+03   -0.10520E+01  3848   0.332E+01    0.138E+01
DAV:   2    -0.142551277488E+03    0.10223E+01   -0.14211E+01  3272   0.500E+01    0.865E+00
DAV:   3    -0.142073598838E+03    0.47768E+00   -0.23874E+00  3248   0.215E+01    0.643E-01
DAV:   4    -0.142088765948E+03   -0.15167E-01   -0.10897E-01  4176   0.200E+00    0.725E-01
DAV:   5    -0.142089918340E+03   -0.11524E-02   -0.22494E-02  3752   0.176E+00    0.405E-01
DAV:   6    -0.142088806353E+03    0.11120E-02   -0.62688E-03  3488   0.106E+00    0.360E-02
DAV:   7    -0.142088915314E+03   -0.10896E-03   -0.86990E-04  4608   0.129E-01    0.280E-02
DAV:   8    -0.142088909841E+03    0.54724E-05   -0.47197E-05  3496   0.663E-02    0.117E-02
DAV:   9    -0.142088907946E+03    0.18952E-05   -0.46544E-06  2240   0.232E-02
   1 F= -.14208891E+03 E0= -.14208891E+03  d E =-.522845E-12

ZnCu2SiSe4, as DFT relaxed it:
I-4; a 5.535, b 5.535, c 10.896, α 90.0, β 90.0, γ 90.0
Zn 2c 0.000 0.500 0.250
Si 2b 0.500 0.500 0.000
Cu 2a 0.000 0.000 0.000
Cu 2d 0.500 0.000 0.250
Se 8g 0.754 0.763 0.379
Zn has 4 Se at 2.44 Å; Cu has 4 Se at 2.38–2.42 Å; Si has 4 Se at 2.30 Å.

The relaxation of ZnCu2SiSe4 on the coarser k-mesh, printed by the script:
step  energy/eV  volume/Å³  force/(eV/Å)  pressure/GPa  cycles
   1  -98.76942    169.302         0.043        -0.978      11
   2  -98.77587    165.939        0.0445         0.492      14
   3   -98.7777    166.912        0.0012         0.005      14

VASP's OSZICAR for ZnCu2SiSe4, on the final 5×5×4 k-mesh:
       N       E                     dE             d eps       ncg     rms          rms(c)
DAV:   1    -0.990577345656E+02   -0.99058E+02   -0.29112E+00  5592   0.243E+01    0.575E+00
DAV:   2    -0.988823715928E+02    0.17536E+00   -0.31630E+00  4696   0.396E+01    0.412E+00
DAV:   3    -0.987790096785E+02    0.10336E+00   -0.65398E-01  4696   0.135E+01    0.706E-01
DAV:   4    -0.987838835827E+02   -0.48739E-02   -0.59316E-02  6208   0.281E+00    0.475E-01
DAV:   5    -0.987840370265E+02   -0.15344E-03   -0.45432E-03  5648   0.118E+00    0.124E-01
DAV:   6    -0.987839740721E+02    0.62954E-04   -0.98498E-04  5344   0.884E-01    0.653E-02
DAV:   7    -0.987839637080E+02    0.10364E-04   -0.27120E-04  6048   0.304E-01    0.318E-02
DAV:   8    -0.987839620481E+02    0.16599E-05   -0.60177E-05  6504   0.905E-02    0.584E-03
DAV:   9    -0.987839633139E+02   -0.12658E-05   -0.47754E-06  2720   0.314E-02
   1 F= -.98783963E+02 E0= -.98783963E+02  d E =-.158617E-18

Na6ZnCl8, as DFT relaxed it:
Fm-3m; a 11.004, b 11.004, c 11.004, α 90.0, β 90.0, γ 90.0
Na 24d 0.250 0.000 0.750
Zn 4a 0.000 0.000 0.000
Cl 24e 0.774 0.000 0.000
Cl 8c 0.250 0.750 0.750
Na has 6 Cl at 2.75–2.76 Å; Zn has 6 Cl at 2.49 Å.

The relaxation of Na6ZnCl8 on the coarser k-mesh, printed by the script:
step   energy/eV  volume/Å³  force/(eV/Å)  pressure/GPa  cycles
   1  -103.92804    344.686        0.0096        -0.698      10
   2  -103.95307    337.838         0.012        -0.211      12
   3   -103.9582    333.128        0.0007         0.126      10

VASP's OSZICAR for Na6ZnCl8, on the final 4×4×4 k-mesh:
       N       E                     dE             d eps       ncg     rms          rms(c)
DAV:   1    -0.103993442964E+03   -0.10399E+03   -0.27612E+00  1744   0.155E+01    0.219E+00
DAV:   2    -0.103961614550E+03    0.31828E-01   -0.36579E-01  1960   0.977E+00    0.131E+00
DAV:   3    -0.103960130250E+03    0.14843E-02   -0.19244E-02  1944   0.183E+00    0.595E-01
DAV:   4    -0.103958959059E+03    0.11712E-02   -0.51150E-03  1904   0.451E-01    0.111E-01
DAV:   5    -0.103958449398E+03    0.50966E-03   -0.54631E-04  1768   0.167E-01    0.470E-02
DAV:   6    -0.103958317043E+03    0.13236E-03   -0.12656E-04  1872   0.638E-02    0.214E-02
DAV:   7    -0.103958259993E+03    0.57050E-04   -0.42271E-06  1040   0.200E-02    0.884E-03
DAV:   8    -0.103958219135E+03    0.40857E-04   -0.26345E-06  1032   0.188E-02    0.149E-03
DAV:   9    -0.103958215681E+03    0.34545E-05   -0.14592E-06   908   0.220E-02
   1 F= -.10395822E+03 E0= -.10395822E+03  d E =-.193663E-14
